# Searches of neighbouring compositions: La2Cr5O18

DFT here is VASP in r²SCAN+rVV10. “The potential” is a learned interatomic potential.

LaCr2O7, as DFT relaxed it:
Pm; a 4.487, b 5.290, c 11.578, α 90.0, β 100.4, γ 90.0
La 1b 0.405 0.500 0.723
La 1a 0.713 0.000 0.283
Cr 1a 0.961 0.000 0.633
Cr 1b 0.345 0.500 0.372
Cr 1a 0.430 0.000 0.996
Cr 1b 0.677 0.500 0.009
O 2c 0.888 0.260 0.701
O 2c 0.207 0.240 0.304
O 1a 0.790 0.000 0.496
O 1b 0.304 0.500 0.509
O 1b 0.025 0.500 0.014
O 2c 0.513 0.742 0.898
O 1b 0.702 0.500 0.362
O 1a 0.326 0.000 0.643
O 1a 0.083 0.000 0.992
O 2c 0.594 0.757 0.107
La has 9 O at 2.38–2.80 Å; Cr has 4 or 5 O at 1.55–1.87 Å, not counting any longer bonds.

The relaxation of LaCr2O7 on the coarser k-mesh, printed by the script:
step   energy/eV  volume/Å³  force/(eV/Å)  pressure/GPa  cycles
   1  -254.67188    272.316        0.4067        -1.667      27
   2  -254.66658    266.901        0.3867        -0.196      28
   3  -254.69908    270.224          0.05          0.03      18
   4  -254.69929    270.448        0.0452        -0.063      21
   5  -254.69963    270.337        0.0075        -0.042      39

VASP's OSZICAR for LaCr2O7, on the final 5×5×2 k-mesh:
       N       E                     dE             d eps       ncg     rms          rms(c)
DAV:   1     0.413276932573E+04    0.41328E+04   -0.64598E+04 12356   0.481E+03
DAV:   2     0.124820919659E+04   -0.28846E+04   -0.26825E+04 11760   0.161E+03
DAV:   3     0.153983728140E+03   -0.10942E+04   -0.94440E+03 14482   0.786E+02
DAV:   4    -0.197203971710E+03   -0.35119E+03   -0.31926E+03 14740   0.460E+02
DAV:   5    -0.329152001632E+03   -0.13195E+03   -0.11802E+03 14844   0.296E+02
DAV:   6    -0.370031322526E+03   -0.40879E+02   -0.40126E+02 15126   0.194E+02    0.788E+01
DAV:   7    -0.251331853450E+03    0.11870E+03   -0.16527E+02 14176   0.199E+02    0.436E+01
DAV:   8    -0.260467278625E+03   -0.91354E+01   -0.19588E+02 15108   0.148E+02    0.435E+01
DAV:   9    -0.258990146199E+03    0.14771E+01   -0.45337E+01 15212   0.107E+02    0.380E+01
DAV:  10    -0.256160921596E+03    0.28292E+01   -0.90204E+00 15264   0.421E+01    0.286E+01
DAV:  11    -0.255346291909E+03    0.81463E+00   -0.39395E+00 14864   0.277E+01    0.124E+01
DAV:  12    -0.254538067944E+03    0.80822E+00   -0.49770E+00 14416   0.400E+01    0.321E+00
DAV:  13    -0.254719033164E+03   -0.18097E+00   -0.17063E+00 15264   0.160E+01    0.357E+00
DAV:  14    -0.254744550314E+03   -0.25517E-01   -0.45070E-01 15160   0.747E+00    0.298E+00
DAV:  15    -0.254697032780E+03    0.47518E-01   -0.16245E-01 15128   0.609E+00    0.109E+00
DAV:  16    -0.254696842394E+03    0.19039E-03   -0.86343E-02 15264   0.340E+00    0.550E-01
DAV:  17    -0.254698646099E+03   -0.18037E-02   -0.24100E-02 15240   0.195E+00    0.452E-01
DAV:  18    -0.254699596248E+03   -0.95015E-03   -0.90206E-03 15264   0.804E-01    0.440E-01
DAV:  19    -0.254699804778E+03   -0.20853E-03   -0.41396E-03 15264   0.630E-01    0.364E-01
DAV:  20    -0.254699969906E+03   -0.16513E-03   -0.36930E-03 14400   0.858E-01    0.270E-01
DAV:  21    -0.254700079089E+03   -0.10918E-03   -0.18619E-03 15240   0.426E-01    0.316E-01
DAV:  22    -0.254700119972E+03   -0.40882E-04   -0.74250E-04 14352   0.295E-01    0.158E-01
DAV:  23    -0.254700136884E+03   -0.16912E-04   -0.32592E-04 12672   0.174E-01    0.507E-02
DAV:  24    -0.254700149656E+03   -0.12772E-04   -0.16781E-04 12064   0.157E-01    0.521E-02
DAV:  25    -0.254700145568E+03    0.40880E-05   -0.62014E-05  9112   0.119E-01    0.177E-02
DAV:  26    -0.254700145338E+03    0.22996E-06   -0.27203E-05  7200   0.709E-02
   1 F= -.25470015E+03 E0= -.25470015E+03  d E =-.182295E-13  mag=     1.9998

LaCr4O12, as DFT relaxed it:
P21; a 6.379, b 7.662, c 9.781, α 90.0, β 92.5, γ 90.0
La 2a 0.146 0.901 0.743
Cr 2a 0.584 0.862 0.576
Cr 2a 0.576 0.020 0.256
Cr 2a 0.329 0.234 0.011
Cr 2a 0.939 0.419 0.680
O 2a 0.386 0.371 0.590
O 2a 0.192 0.316 0.350
O 2a 0.409 0.346 0.881
O 2a 0.538 0.212 0.124
O 2a 0.482 0.032 0.644
O 2a 0.281 0.974 0.251
O 2a 0.407 0.707 0.609
O 2a 0.092 0.945 0.484
O 2a 0.999 0.718 0.284
O 2a 0.865 0.832 0.921
O 2a 0.123 0.561 0.748
O 2a 0.746 0.544 0.045
La has 9 O at 2.39–2.76 Å; Cr has 4 or 6 O at 1.61–1.96 Å, not counting any longer bonds.

The relaxation of LaCr4O12 on the coarser k-mesh, printed by the script:
step   energy/eV  volume/Å³  force/(eV/Å)  pressure/GPa  cycles
   1   -405.1946    482.216         0.445        -2.132      29
   2   -405.1857    472.629        0.4844        -1.287      17
   3  -405.29062    474.882        0.1068         0.575      18
   4  -405.29595    477.574        0.0367         0.044      23

VASP's OSZICAR for LaCr4O12, on the final 4×3×3 k-mesh:
       N       E                     dE             d eps       ncg     rms          rms(c)
DAV:   1     0.801234303498E+04    0.80123E+04   -0.11171E+05 16886   0.414E+03
DAV:   2     0.251633962870E+04   -0.54960E+04   -0.49651E+04 14544   0.157E+03
DAV:   3     0.415950222369E+03   -0.21004E+04   -0.18922E+04 19064   0.845E+02
DAV:   4    -0.283851741827E+03   -0.69980E+03   -0.62719E+03 19696   0.530E+02
DAV:   5    -0.533836531458E+03   -0.24998E+03   -0.22760E+03 19622   0.343E+02
DAV:   6    -0.610988654513E+03   -0.77152E+02   -0.74641E+02 20088   0.218E+02    0.102E+02
DAV:   7    -0.400537523329E+03    0.21045E+03   -0.24596E+02 18624   0.212E+02    0.560E+01
DAV:   8    -0.421195926256E+03   -0.20658E+02   -0.33404E+02 20180   0.156E+02    0.632E+01
DAV:   9    -0.420348883171E+03    0.84704E+00   -0.72662E+01 20352   0.102E+02    0.578E+01
DAV:  10    -0.422593930635E+03   -0.22450E+01   -0.14193E+01 20384   0.309E+01    0.614E+01
DAV:  11    -0.435228451359E+03   -0.12635E+02   -0.13659E+01 19952   0.451E+01    0.578E+01
DAV:  12    -0.407547440074E+03    0.27681E+02   -0.17160E+01 18664   0.997E+01    0.196E+01
DAV:  13    -0.405221763582E+03    0.23257E+01   -0.20118E+01 20192   0.452E+01    0.103E+01
DAV:  14    -0.405292840462E+03   -0.71077E-01   -0.41860E+00 20368   0.182E+01    0.846E+00
DAV:  15    -0.405253814665E+03    0.39026E-01   -0.13576E+00 19880   0.125E+01    0.346E+00
DAV:  16    -0.405287383202E+03   -0.33569E-01   -0.59812E-01 20216   0.737E+00    0.165E+00
DAV:  17    -0.405293997362E+03   -0.66142E-02   -0.15643E-01 20328   0.492E+00    0.817E-01
DAV:  18    -0.405301013304E+03   -0.70159E-02   -0.57212E-02 20280   0.222E+00    0.685E-01
DAV:  19    -0.405306152883E+03   -0.51396E-02   -0.31903E-02 20240   0.191E+00    0.367E-01
DAV:  20    -0.405307630391E+03   -0.14775E-02   -0.11404E-02 20376   0.961E-01    0.248E-01
DAV:  21    -0.405308214829E+03   -0.58444E-03   -0.47769E-03 20320   0.567E-01    0.216E-01
DAV:  22    -0.405308249318E+03   -0.34489E-04   -0.20379E-03 19576   0.399E-01    0.172E-01
DAV:  23    -0.405308107424E+03    0.14189E-03   -0.10021E-03 17296   0.298E-01    0.679E-02
DAV:  24    -0.405308135913E+03   -0.28489E-04   -0.42953E-04 17408   0.180E-01    0.481E-02
DAV:  25    -0.405308148068E+03   -0.12155E-04   -0.17442E-04 13976   0.130E-01    0.199E-02
DAV:  26    -0.405308150125E+03   -0.20576E-05   -0.12393E-04 12992   0.106E-01    0.164E-02
DAV:  27    -0.405308150048E+03    0.77194E-07   -0.39230E-05  9400   0.866E-02
   1 F= -.40530815E+03 E0= -.40530815E+03  d E =-.421594E-23  mag=     6.0002

LaCr5O15, as DFT relaxed it:
P-1; a 6.799, b 7.580, c 11.417, α 91.5, β 98.6, γ 106.8
La 2i 0.206 0.929 0.891
Cr 2i 0.993 0.349 0.834
Cr 2i 0.375 0.262 0.119
Cr 2i 0.425 0.601 0.591
Cr 2i 0.529 0.227 0.653
Cr 2i 0.041 0.292 0.423
O 2i 0.512 0.189 0.508
O 2i 0.150 0.227 0.825
O 2i 0.366 0.462 0.091
O 2i 0.413 0.048 0.714
O 2i 0.495 0.820 0.973
O 2i 0.887 0.296 0.949
O 2i 0.416 0.385 0.678
O 2i 0.790 0.295 0.711
O 2i 0.141 0.109 0.081
O 2i 0.984 0.845 0.693
O 2i 0.534 0.747 0.739
O 2i 0.008 0.175 0.533
O 2i 0.305 0.435 0.445
O 2i 0.112 0.567 0.837
O 2i 0.857 0.399 0.400
La has 9 O at 2.37–2.68 Å; Cr has 4 or 6 O at 1.56–2.03 Å, not counting any longer bonds.

The relaxation of LaCr5O15 on the coarser k-mesh, printed by the script:
step   energy/eV  volume/Å³  force/(eV/Å)  pressure/GPa  cycles
   1  -485.60394    561.935        0.6858        -2.573      28
   2  -485.60949    550.763        0.6802        -1.553      17
   3  -485.73031    554.474        0.1093         0.183      16
   4  -485.73466    555.899        0.0522         0.001      21
   5    -485.736    555.453        0.0183        -0.154      20

VASP's OSZICAR for LaCr5O15, on the final 4×3×2 k-mesh:
       N       E                     dE             d eps       ncg     rms          rms(c)
DAV:   1     0.100944993284E+05    0.10094E+05   -0.13795E+05 20856   0.396E+03
DAV:   2     0.316340901132E+04   -0.69311E+04   -0.62217E+04 16680   0.153E+03
DAV:   3     0.511178095785E+03   -0.26522E+04   -0.24055E+04 23256   0.848E+02
DAV:   4    -0.349495561645E+03   -0.86067E+03   -0.76567E+03 24312   0.534E+02
DAV:   5    -0.652392401260E+03   -0.30290E+03   -0.27573E+03 24056   0.348E+02
DAV:   6    -0.745250552310E+03   -0.92858E+02   -0.89754E+02 24864   0.221E+02    0.116E+02
DAV:   7    -0.479113778029E+03    0.26614E+03   -0.30308E+02 23000   0.218E+02    0.622E+01
DAV:   8    -0.502179357324E+03   -0.23066E+02   -0.32955E+02 24960   0.150E+02    0.678E+01
DAV:   9    -0.497177981470E+03    0.50014E+01   -0.69832E+01 24688   0.985E+01    0.588E+01
DAV:  10    -0.497488734862E+03   -0.31075E+00   -0.13879E+01 25088   0.287E+01    0.567E+01
DAV:  11    -0.485826441922E+03    0.11662E+02   -0.30143E+01 21632   0.122E+02    0.214E+01
DAV:  12    -0.486012007713E+03   -0.18557E+00   -0.16552E+01 24928   0.371E+01    0.104E+01
DAV:  13    -0.485475349294E+03    0.53666E+00   -0.36107E+00 24392   0.237E+01    0.456E+00
DAV:  14    -0.485651616137E+03   -0.17627E+00   -0.12362E+00 24864   0.111E+01    0.252E+00
DAV:  15    -0.485710457972E+03   -0.58842E-01   -0.34729E-01 25064   0.532E+00    0.182E+00
DAV:  16    -0.485735331055E+03   -0.24873E-01   -0.14772E-01 24584   0.429E+00    0.107E+00
DAV:  17    -0.485738219224E+03   -0.28882E-02   -0.63874E-02 25088   0.254E+00    0.479E-01
DAV:  18    -0.485741188284E+03   -0.29691E-02   -0.26253E-02 25088   0.132E+00    0.323E-01
DAV:  19    -0.485742669899E+03   -0.14816E-02   -0.10638E-02 25072   0.972E-01    0.234E-01
DAV:  20    -0.485743426580E+03   -0.75668E-03   -0.46709E-03 25088   0.484E-01    0.198E-01
DAV:  21    -0.485743797850E+03   -0.37127E-03   -0.26523E-03 22896   0.413E-01    0.879E-02
DAV:  22    -0.485744108885E+03   -0.31104E-03   -0.15233E-03 24624   0.278E-01    0.859E-02
DAV:  23    -0.485744130467E+03   -0.21582E-04   -0.64691E-04 19808   0.216E-01    0.286E-02
DAV:  24    -0.485744154870E+03   -0.24403E-04   -0.27112E-04 15696   0.117E-01    0.252E-02
DAV:  25    -0.485744163754E+03   -0.88841E-05   -0.12060E-04 12976   0.797E-02
   1 F= -.48574416E+03 E0= -.48574416E+03  d E =-.135635E-29  mag=     6.0004

CrO3, as DFT relaxed it:
Ama2; a 5.681, b 8.273, c 4.669, α 90.0, β 90.0, γ 90.0
Cr 4b 0.250 0.103 0.493
O 4b 0.750 0.382 0.327
O 4b 0.750 0.223 0.862
O 4a 0.500 0.000 0.377
Cr has 4 O at 1.56–1.74 Å.

The relaxation of CrO3 on the coarser k-mesh, printed by the script:
step  energy/eV  volume/Å³  force/(eV/Å)  pressure/GPa  cycles
   1  -80.81726    115.092        0.6281        -2.723      11
   2  -80.82707    112.804         0.618        -2.332      11
   3  -80.84376    109.092        0.0304         0.205      11
   4  -80.84504    109.699        0.0151         0.049      11

VASP's OSZICAR for CrO3, on the final 6×6×4 k-mesh:
       N       E                     dE             d eps       ncg     rms          rms(c)
DAV:   1    -0.822634435254E+02   -0.82263E+02   -0.22171E+00  6232   0.629E+01    0.102E+01
DAV:   2    -0.861130769168E+02   -0.38496E+01   -0.61135E+00  7176   0.124E+02    0.244E+01
DAV:   3    -0.809607348911E+02    0.51523E+01   -0.32060E+00  7080   0.103E+02    0.168E+00
DAV:   4    -0.808685253565E+02    0.92210E-01   -0.67264E-01  6792   0.665E+00    0.148E+00
DAV:   5    -0.808477195670E+02    0.20806E-01   -0.20929E-02  7144   0.474E+00    0.501E-01
DAV:   6    -0.808458758441E+02    0.18437E-02   -0.75992E-03  7088   0.267E+00    0.234E-01
DAV:   7    -0.808458973424E+02   -0.21498E-04   -0.70952E-04  6328   0.432E-01    0.129E-01
DAV:   8    -0.808458462920E+02    0.51050E-04   -0.16262E-04  7168   0.290E-01    0.626E-02
DAV:   9    -0.808458371618E+02    0.91302E-05   -0.16980E-05  5664   0.868E-02    0.415E-02
DAV:  10    -0.808458255917E+02    0.11570E-04   -0.28036E-05  5760   0.147E-01    0.923E-03
DAV:  11    -0.808458251970E+02    0.39469E-06   -0.23628E-06  2856   0.291E-02
   1 F= -.80845825E+02 E0= -.80845825E+02  d E =-.101777E-18

O, as DFT relaxed it:
C2/m; a 5.628, b 3.272, c 4.215, α 90.0, β 121.6, γ 90.0
O 4i 0.521 0.500 0.156
O–O contacts of 1.21 Å.

The relaxation of O on the coarser k-mesh, printed by the script:
step  energy/eV  volume/Å³  force/(eV/Å)  pressure/GPa  cycles
   1    -11.602     37.096        1.6861          -3.3      19
   2   -11.6032     36.359        1.6812        -3.323      12
   3   -11.6108     32.084        1.4125         -2.62      13
   4  -11.61164     31.813        1.3278         3.004      12
   5  -11.62405     36.474        0.3525        -0.935      14
   6  -11.62739     34.811        0.1658        -0.515      12
   7  -11.62689     31.366        0.0635          0.44      13
   8  -11.63092     33.064        0.2554        -0.515      13
   9  -11.63252     32.194          0.31        -0.506      11
  10  -11.63317      32.34        0.2846         0.635      12
  11  -11.63546     32.888        0.1296        -0.302      12
  12  -11.63578     32.996        0.1049        -0.259      11
  13  -11.63597     33.188        0.0408        -0.013      12
  14  -11.63599     33.132        0.0681        -0.212      12
  15  -11.63602     33.067        0.0033        -0.077      12

VASP's OSZICAR for O, on the final 13×12×9 k-mesh:
       N       E                     dE             d eps       ncg     rms          rms(c)
DAV:   1     0.924235647541E+02    0.92424E+02   -0.62849E+03 53452   0.767E+02
DAV:   2    -0.907791210461E+01   -0.10150E+03   -0.86574E+02 66642   0.289E+02
DAV:   3    -0.157691580468E+02   -0.66912E+01   -0.65895E+01 77135   0.691E+01
DAV:   4    -0.158821617961E+02   -0.11300E+00   -0.11291E+00 70098   0.115E+01
DAV:   5    -0.158847938028E+02   -0.26320E-02   -0.26316E-02 74327   0.192E+00
DAV:   6    -0.158848736422E+02   -0.79839E-04   -0.79832E-04 71868   0.349E-01    0.607E+00
DAV:   7    -0.115517172039E+02    0.43332E+01   -0.76151E-01 62070   0.124E+01    0.411E+00
DAV:   8    -0.116418191505E+02   -0.90102E-01   -0.29687E-01 72993   0.553E+00    0.193E+00
DAV:   9    -0.116138669976E+02    0.27952E-01   -0.87754E-02 82262   0.281E+00    0.983E-01
DAV:  10    -0.116348088133E+02   -0.20942E-01   -0.29323E-02 63256   0.196E+00    0.320E-01
DAV:  11    -0.116356508502E+02   -0.84204E-03   -0.21245E-03 70067   0.524E-01    0.127E-01
DAV:  12    -0.116357506464E+02   -0.99796E-04   -0.32597E-04 62289   0.226E-01    0.687E-02
DAV:  13    -0.116358714307E+02   -0.12078E-03   -0.10593E-04 60684   0.107E-01    0.123E-02
DAV:  14    -0.116358758761E+02   -0.44454E-05   -0.63748E-06 76452   0.201E-02    0.783E-03
DAV:  15    -0.116358775568E+02   -0.16807E-05   -0.58867E-06 61994   0.245E-02    0.395E-03
DAV:  16    -0.116358774817E+02    0.75140E-07   -0.82432E-07 63200   0.829E-03
   1 F= -.11635877E+02 E0= -.11635877E+02  d E =-.855433E-19  mag=     2.0000

The lowest states of the two searches for La2Cr5O17, in the potential:
group  atoms  Å³/atom  meV/atom
P1        24    14.26       0.0
P1        48    14.07       6.5
P1        24    13.74       8.8
P1        48    14.51       9.0
P1        48    14.05       9.3
P1        24    13.89       9.5
P1        24    13.64      10.7
P1        24    13.62      11.9
P1        48    13.55      14.7
P1        24    13.35      15.1
P1        48    13.37      15.1
P1        24    13.65      15.6

The lowest of them:
P1; a 5.221, b 7.100, c 10.180, α 77.5, β 80.2, γ 69.1
La 0.601 0.157 0.831
La 0.357 0.364 0.191
Cr 0.051 0.980 0.077
Cr 0.198 0.580 0.543
Cr 0.973 0.186 0.447
Cr 0.568 0.898 0.522
Cr 0.892 0.541 0.937
O 0.286 0.391 0.666
O 0.195 0.015 0.922
O 0.351 0.505 0.401
O 0.852 0.652 0.535
O 0.721 0.515 0.087
O 0.530 0.986 0.662
O 0.840 0.783 0.878
O 0.158 0.093 0.168
O 0.893 0.401 0.343
O 0.326 0.094 0.404
O 0.789 0.437 0.838
O 0.896 0.216 0.603
O 0.123 0.736 0.141
O 0.817 0.036 0.415
O 0.705 0.098 0.071
O 0.234 0.415 0.958
O 0.291 0.766 0.571
La has 8 O at 2.45–2.61 Å; Cr has 4 or 5 O at 1.61–1.95 Å, not counting any longer bonds.

The lowest states of the two searches for La2Cr5O16, in the potential:
group  atoms  Å³/atom  meV/atom
P1        23    13.88       0.0
P1        46    13.80       4.5
P1        46    13.94       5.2
P1        46    13.92       6.2
P1        46    13.91       7.9
P1        46    13.85       8.8
P1        46    13.16       9.9
P1        46    13.28      14.2
P1        46    12.59      21.7
P1        23    12.72      23.0
P1        46    13.46      26.6
P1        46    13.63      28.3

The lowest of them:
P1; a 4.812, b 5.055, c 13.465, α 81.3, β 80.5, γ 86.5
La 0.847 0.794 0.346
La 0.605 0.563 0.911
Cr 0.030 0.392 0.130
Cr 0.019 0.880 0.630
Cr 0.635 0.505 0.628
Cr 0.243 0.246 0.412
Cr 0.083 0.095 0.850
O 0.384 0.046 0.330
O 0.904 0.273 0.402
O 0.378 0.545 0.388
O 0.842 0.726 0.532
O 0.746 0.189 0.631
O 0.296 0.576 0.627
O 0.752 0.652 0.725
O 0.283 0.097 0.527
O 0.807 0.555 0.059
O 0.734 0.080 0.877
O 0.192 0.007 0.737
O 0.214 0.885 0.935
O 0.102 0.586 0.210
O 0.317 0.313 0.055
O 0.888 0.120 0.196
O 0.157 0.406 0.857
La has 7 or 8 O at 2.36–2.74 Å; Cr has 4 or 6 O at 1.63–1.98 Å, not counting any longer bonds.

The lowest states of the two searches for La2Cr5O15, in the potential:
group  atoms  Å³/atom  meV/atom
P1        22    12.18       0.0
P1        44    12.32       4.4
P1        44    12.30      15.1
P1        22    12.13      15.8
P1        22    12.33      17.6
P1        44    12.32      17.9
P1        44    12.47      19.8
P1        44    13.23      20.1
P1        44    13.11      22.2
P1        44    13.04      24.2
P1        44    13.14      24.3
P1        44    12.69      27.3

The lowest of them:
P1; a 6.683, b 6.767, c 6.870, α 63.3, β 78.0, γ 76.3
La 0.134 0.763 0.206
La 0.444 0.003 0.508
Cr 0.574 0.482 0.475
Cr 0.499 0.494 0.984
Cr 0.935 0.134 0.473
Cr 0.588 0.970 0.988
Cr 0.053 0.443 0.871
O 0.138 0.180 0.925
O 0.426 0.420 0.318
O 0.522 0.583 0.678
O 0.191 0.535 0.990
O 0.529 0.184 0.076
O 0.046 0.001 0.695
O 0.619 0.165 0.679
O 0.099 0.583 0.605
O 0.820 0.849 0.025
O 0.805 0.478 0.960
O 0.437 0.820 0.915
O 0.825 0.973 0.412
O 0.469 0.797 0.286
O 0.846 0.436 0.390
O 0.142 0.158 0.298
La has 8 or 9 O at 2.44–2.74 Å; Cr has 4 to 6 O at 1.59–2.09 Å, not counting any longer bonds.

The lowest states of the two searches for LaCr2O7, in the potential:
group  atoms  Å³/atom  meV/atom
Pm        20    13.62       0.0
Pm        20    13.61       0.0
P21/m     20    13.61       0.0
P21/m     20    13.61       0.0
P21/m     20    13.62       1.9
Imm2      20    13.58       2.2
Cm        40    13.59       4.0
P-1       20    13.89      19.3
Ama2      20    13.65      21.5
Ama2      20    13.65      21.9
Pm        20    13.65      22.8
P-1       20    13.64      29.9

The lowest of them:
Pm; a 4.496, b 5.295, c 11.642, α 90.0, β 100.7, γ 90.0
La 1b 0.409 0.500 0.723
La 1a 0.706 0.000 0.282
Cr 1a 0.964 0.000 0.633
Cr 1b 0.343 0.500 0.372
Cr 1a 0.432 0.000 0.995
Cr 1b 0.675 0.500 0.010
O 2c 0.891 0.262 0.701
O 2c 0.203 0.238 0.304
O 1a 0.792 0.000 0.496
O 1b 0.304 0.500 0.509
O 1b 0.025 0.500 0.017
O 2c 0.515 0.742 0.898
O 1b 0.700 0.500 0.361
O 1a 0.331 0.000 0.643
O 1a 0.082 0.000 0.988
O 2c 0.591 0.758 0.108
La has 9 O at 2.37–2.81 Å; Cr has 4 or 5 O at 1.56–1.88 Å, not counting any longer bonds.

The lowest states of the two searches for LaCr2O6, in the potential:
group  atoms  Å³/atom  meV/atom
P-1       18    12.94       0.0
P-1       18    12.94       0.0
P1        18    12.75       2.9
P1        18    12.75       2.9
P1        18    12.89       3.7
P1        18    12.89       3.7
P1        18    12.72       5.7
P1        18    12.72       5.7
P-1       54    12.72       6.6
P-1       36    12.80       7.6
P-1       18    11.56       7.8
Cc        18    12.06      10.0

The lowest of them:
P-1; a 5.373, b 5.891, c 8.194, α 69.0, β 81.9, γ 74.5
La 2i 0.499 0.764 0.233
Cr 2i 0.019 0.744 0.990
Cr 2i 0.944 0.694 0.634
O 2i 0.249 0.971 0.961
O 2i 0.767 0.537 0.070
O 2i 0.245 0.648 0.551
O 2i 0.747 0.820 0.479
O 2i 0.889 0.889 0.750
O 2i 0.124 0.583 0.241
La has 8 O at 2.32–2.72 Å; Cr has 4 or 6 O at 1.60–2.02 Å, not counting any longer bonds.

The lowest states of the two searches for LaCr3O9, in the potential:
group  atoms  Å³/atom  meV/atom
P1        13    12.32       0.0
P-1       26    13.17       6.2
P21/m     26    15.54      11.5
P1        26    12.57      12.3
P1        52    12.80      17.4
P1        52    12.61      18.7
P-1       52    13.15      22.1
P21/c     52    13.10      22.1
P-1       26    13.09      22.7
P1        52    13.07      25.0
P21/c     52    13.12      25.9
P-1       26    12.55      26.7

The lowest of them:
P1; a 4.864, b 5.147, c 7.209, α 109.2, β 108.7, γ 90.4
La 0.141 0.967 0.883
Cr 0.712 0.133 0.351
Cr 0.482 0.661 0.387
Cr 0.630 0.470 0.795
O 0.923 0.416 0.960
O 0.476 0.321 0.194
O 0.745 0.972 0.552
O 0.197 0.684 0.447
O 0.624 0.827 0.869
O 0.444 0.826 0.191
O 0.306 0.315 0.746
O 0.995 0.108 0.290
O 0.724 0.474 0.564
La has 7 O at 2.43–2.57 Å; Cr has 4 or 5 O at 1.57–1.95 Å, not counting any longer bonds.

The lowest states of the two searches for LaCr3O10, in the potential:
group  atoms  Å³/atom  meV/atom
P-1       28    13.59       0.0
P-1       28    12.48       3.7
P1        28    14.57      16.5
P-1       28    14.29      17.9
P1        56    14.05      18.7
P1        28    14.10      18.8
P1        28    15.00      20.7
P1        56    14.24      21.0
P1        56    15.20      21.2
P1        56    15.01      21.7
P1        56    13.99      21.8
P1        28    14.31      22.1

The lowest of them:
P-1; a 6.654, b 7.696, c 8.292, α 107.6, β 103.0, γ 100.2
La 2i 0.308 0.608 0.159
Cr 2i 0.860 0.829 0.250
Cr 2i 0.014 0.746 0.774
Cr 2i 0.482 0.190 0.289
O 2i 0.714 0.714 0.790
O 2i 0.387 0.964 0.227
O 2i 0.059 0.747 0.312
O 2i 0.561 0.288 0.503
O 2i 0.228 0.090 0.587
O 2i 0.063 0.002 0.836
O 2i 0.925 0.631 0.571
O 2i 0.657 0.648 0.098
O 2i 0.038 0.625 0.920
O 2i 0.683 0.235 0.205
La has 8 O at 2.41–2.62 Å; Cr has 4 or 5 O at 1.56–2.01 Å, not counting any longer bonds.

The lowest states of the two searches for LaCr4O12, in the potential:
group  atoms  Å³/atom  meV/atom
P21       34    14.18       0.0
P1        34    14.26      11.4
P1        34    13.78      12.3
P1        34    14.36      12.6
P1        34    13.90      16.1
P1        34    14.07      19.7
P1        17    13.65      21.3
P1        34    13.75      22.3
P1        17    13.81      23.1
P1        17    14.23      24.6
P1        17    14.31      24.7
P1        17    14.35      24.7

The lowest of them:
P21; a 6.400, b 7.668, c 9.838, α 90.0, β 92.8, γ 90.0
La 2a 0.152 0.894 0.745
Cr 2a 0.584 0.864 0.577
Cr 2a 0.577 0.022 0.257
Cr 2a 0.329 0.235 0.011
Cr 2a 0.940 0.417 0.679
O 2a 0.383 0.370 0.589
O 2a 0.193 0.321 0.347
O 2a 0.408 0.346 0.882
O 2a 0.540 0.215 0.126
O 2a 0.479 0.035 0.642
O 2a 0.280 0.971 0.252
O 2a 0.406 0.709 0.609
O 2a 0.091 0.940 0.484
O 2a 0.994 0.717 0.282
O 2a 0.866 0.831 0.921
O 2a 0.123 0.564 0.746
O 2a 0.744 0.542 0.043
La has 9 O at 2.41–2.67 Å; Cr has 4 or 6 O at 1.62–1.96 Å, not counting any longer bonds.

The lowest states of the two searches for LaCr5O15, in the potential:
group  atoms  Å³/atom  meV/atom
P-1       42    13.38       0.0
P1        21    14.52       6.8
P-1       42    14.99       7.3
P1        21    14.53       7.7
P1        21    13.57       7.9
P1        21    13.51      11.1
P-1       42    15.66      14.8
P1        21    13.63      15.5
P-1       42    15.10      15.8
P1        42    14.29      16.6
P1        42    14.10      16.9
P1        21    14.69      17.6

The lowest of them:
P-1; a 6.832, b 7.599, c 11.484, α 91.7, β 98.5, γ 107.1
La 2i 0.208 0.934 0.894
Cr 2i 0.991 0.351 0.833
Cr 2i 0.376 0.263 0.119
Cr 2i 0.429 0.600 0.589
Cr 2i 0.528 0.225 0.654
Cr 2i 0.038 0.290 0.421
O 2i 0.508 0.185 0.510
O 2i 0.150 0.230 0.826
O 2i 0.377 0.465 0.093
O 2i 0.413 0.047 0.717
O 2i 0.494 0.822 0.971
O 2i 0.879 0.295 0.946
O 2i 0.416 0.384 0.679
O 2i 0.791 0.295 0.708
O 2i 0.139 0.114 0.077
O 2i 0.988 0.849 0.694
O 2i 0.539 0.749 0.739
O 2i 0.005 0.173 0.532
O 2i 0.306 0.434 0.446
O 2i 0.106 0.571 0.839
O 2i 0.855 0.397 0.399
La has 9 O at 2.36–2.68 Å; Cr has 4 or 6 O at 1.58–2.00 Å, not counting any longer bonds.

The lowest states of the two searches for LaCr2O8, in the potential:
group  atoms  Å³/atom  meV/atom
P1        44    14.08       0.0
P1        44    14.21       0.1
P1        22    14.55       0.3
P1        44    14.06       2.4
P1        22    14.21       5.0
P1        44    14.64       9.2
P-1       22    14.44       9.9
P1        22    14.02      13.1
P-1       22    13.98      14.8
P1        22    13.62      15.4
P-1       22    14.20      17.2
P1        22    14.30      17.4

The lowest of them:
P1; a 7.162, b 9.625, c 9.872, α 77.1, β 88.4, γ 69.3
La 0.607 0.575 0.309
La 0.373 0.473 0.707
La 0.632 0.986 0.334
La 0.326 0.067 0.691
Cr 0.805 0.786 0.016
Cr 0.222 0.832 0.420
Cr 0.752 0.711 0.619
Cr 0.271 0.711 0.965
Cr 0.798 0.271 0.058
Cr 0.204 0.354 0.400
Cr 0.749 0.222 0.576
Cr 0.252 0.176 0.011
O 0.982 0.646 0.683
O 0.270 0.832 0.821
O 0.718 0.797 0.172
O 0.996 0.876 0.358
O 0.292 0.549 0.928
O 0.451 0.689 0.073
O 0.641 0.903 0.599
O 0.330 0.641 0.477
O 0.799 0.940 0.869
O 0.837 0.628 0.982
O 0.615 0.626 0.709
O 0.226 0.914 0.544
O 0.605 0.928 0.893
O 0.747 0.698 0.453
O 0.373 0.871 0.298
O 0.059 0.771 0.054
O 0.967 0.144 0.658
O 0.272 0.264 0.847
O 0.675 0.388 0.150
O 0.978 0.418 0.326
O 0.231 0.021 0.999
O 0.441 0.148 0.115
O 0.677 0.412 0.544
O 0.324 0.164 0.421
O 0.841 0.321 0.873
O 0.826 0.098 0.133
O 0.572 0.192 0.675
O 0.190 0.374 0.563
O 0.648 0.309 0.899
O 0.748 0.168 0.431
O 0.341 0.444 0.315
O 0.046 0.278 0.086
La has 9 O at 2.42–2.76 Å; Cr has 4 or 5 O at 1.57–1.84 Å, not counting any longer bonds; O–O contacts of 1.44 Å.

The lowest states of the two searches for Cr5O12, in the potential:
group  atoms  Å³/atom  meV/atom
P1        34    11.17       0.0
P1        17    11.48       0.8
P1        17    11.48       0.8
P-1       34    10.62       1.7
P1        17    10.94       2.8
Cc        34    11.62       4.9
P1        17    11.52       6.0
P1        34    12.36       7.0
P1        34    14.25       9.0
P1        34    11.63      13.6
P1        17    13.06      14.6
P1        17    12.71      21.3

The lowest of them:
P1; a 6.758, b 7.594, c 8.675, α 66.3, β 74.9, γ 70.4
Cr 0.086 0.813 0.145
Cr 0.408 0.660 0.361
Cr 0.251 0.743 0.752
Cr 0.408 0.288 0.024
Cr 0.112 0.198 0.473
Cr 0.590 0.329 0.631
Cr 0.929 0.157 0.866
Cr 0.760 0.247 0.249
Cr 0.876 0.784 0.525
Cr 0.729 0.704 0.892
O 0.898 0.073 0.102
O 0.616 0.415 0.395
O 0.235 0.502 0.953
O 0.269 0.966 0.556
O 0.723 0.010 0.441
O 0.783 0.485 0.041
O 0.953 0.660 0.197
O 0.528 0.822 0.306
O 0.316 0.111 0.048
O 0.201 0.375 0.458
O 0.633 0.296 0.860
O 0.883 0.189 0.642
O 0.386 0.567 0.607
O 0.112 0.908 0.900
O 0.023 0.231 0.296
O 0.485 0.255 0.198
O 0.960 0.740 0.728
O 0.536 0.733 0.794
O 0.474 0.162 0.690
O 0.057 0.314 0.806
O 0.803 0.599 0.540
O 0.684 0.877 0.964
O 0.113 0.793 0.369
O 0.358 0.679 0.155
Cr has 4 to 6 O at 1.55–2.04 Å, not counting any longer bonds.

The lowest states of the two searches for CrO3, in the potential:
group  atoms  Å³/atom  meV/atom
Ama2       8    14.30       0.0
Ama2       8    14.30       0.0
P21/m     16    14.29       0.8
P21/m     16    14.29       0.8
Pm        24    14.30       0.9
P-1       16    14.31       1.2
Pm        24    14.44       2.4
P21/m     16    14.45       2.9
Pmc21     16    14.47       3.1
Pbcm      16    14.43       3.2
Pbcm      16    14.45       3.2
P-1       16    14.15       3.5

The lowest of them:
Ama2; a 5.735, b 8.414, c 4.743, α 90.0, β 90.0, γ 90.0
Cr 4b 0.750 0.400 0.493
O 4b 0.250 0.274 0.117
O 4b 0.750 0.388 0.162
O 4a 0.000 0.000 0.112
Cr has 4 O at 1.58–1.75 Å.
